# A search for the first reaction for S2: KLuBr4

Its self-consistent runs, the preliminary ones and those for corrections included. Energies and band edges depend on the cutoff and k-points, and different programs and functionals share no zero
| Program | Functional | Cutoff (eV) | Cell | Å³/atom | k-points | Energy (eV) | Pressure (GPa) | Largest force (eV/Å) |
| --- | --- | --- | --- | --- | --- | --- | --- | --- |
| VASP | r2scan+rvv10 (spin) | 500 | Lu2Br6 | 36.146 | 10 | −169.46352 |  | 0.1085 |
| VASP | r2scan+rvv10 | 600 | Lu2Br6 | 32.997 | 7 | −169.54857 | −0.035 | 0.0069 |
| VASP | r2scan+rvv10 | 600 | Lu2Br6 | 32.997 | 33 | −169.54949 | −0.031 | 0.0065 |
| VASP | r2scan+rvv10 (spin) | 500 | K12Lu4Br24 | 34.294 | 4 | −642.64694 |  | 0.0583 |
| VASP | r2scan+rvv10 | 600 | K12Lu4Br24 | 33.155 | 2 | −642.70493 | 0.025 | 0.0062 |
| VASP | r2scan+rvv10 | 600 | K12Lu4Br24 | 33.155 | 10 | −642.77321 | −0.011 | 0.0118 |
| VASP | r2scan+rvv10 (spin) | 500 | K8Lu4Br20 | 30.906 | 5 | −541.56782 |  | 0.0914 |
| VASP | r2scan+rvv10 | 600 | K8Lu4Br20 | 29.852 | 3 | −541.68129 | 0.022 | 0.0121 |
| VASP | r2scan+rvv10 | 600 | K8Lu4Br20 | 29.852 | 10 | −541.68988 | 0.018 | 0.0128 |
| VASP | r2scan+rvv10 (spin) | 500 | K4Br12 | 33.009 | 6 | −205.99106 |  | 0.0577 |
| VASP | r2scan+rvv10 | 600 | K4Br12 | 31.664 | 5 | −206.05232 | −0.054 | 0.0120 |
| VASP | r2scan+rvv10 | 600 | K4Br12 | 31.664 | 16 | −206.05583 | −0.037 | 0.0119 |
| VASP | r2scan+rvv10 (spin) | 500 | Lu2O2Br2 | 20.253 | 18 | −131.35584 |  | 0.2776 |
| VASP | r2scan+rvv10 | 600 | Lu2O2Br2 | 19.814 | 12 | −131.37161 | −0.016 | 0.0106 |
| VASP | r2scan+rvv10 | 600 | Lu2O2Br2 | 19.814 | 50 | −131.37338 | −0.046 | 0.0060 |
